# Searches of neighbouring compositions: Tl2GaRhF6

DFT here is VASP in r²SCAN+rVV10. “The potential” is a learned interatomic potential.

Tl3GaRh2F10, as DFT relaxed it:
P1; a 7.145, b 7.543, c 9.180, α 90.0, β 77.2, γ 90.0
Tl 0.802 0.363 0.202
Tl 0.502 0.363 0.561
Tl 0.786 0.362 0.813
Tl 0.814 0.863 0.144
Tl 0.521 0.863 0.509
Tl 0.769 0.862 0.799
Ga 0.087 0.114 0.467
Ga 0.087 0.613 0.467
Rh 0.236 0.112 0.882
Rh 0.324 0.115 0.128
Rh 0.236 0.613 0.882
Rh 0.324 0.610 0.128
F 0.968 0.168 0.990
F 0.494 0.055 0.755
F 0.225 0.362 0.145
F 0.145 0.148 0.654
F 0.038 0.363 0.447
F 0.056 0.068 0.264
F 0.593 0.164 0.028
F 0.350 0.144 0.372
F 0.332 0.362 0.846
F 0.828 0.078 0.538
F 0.968 0.557 0.990
F 0.494 0.670 0.754
F 0.420 0.862 0.124
F 0.144 0.578 0.654
F 0.139 0.863 0.484
F 0.056 0.658 0.264
F 0.593 0.561 0.028
F 0.350 0.582 0.373
F 0.138 0.863 0.913
F 0.828 0.649 0.537
Tl has 5 to 9 F at 2.51–3.15 Å; Ga has 6 F at 1.84–1.95 Å; Rh has 5 F at 1.97–2.35 Å; Rh–Rh contacts of 2.47 Å.

The relaxation of Tl3GaRh2F10 on the coarser k-mesh, printed by the script:
step   energy/eV  volume/Å³  force/(eV/Å)  pressure/GPa  cycles
   1  -551.05026    483.898        0.3158         0.846      24
   2  -551.02849    474.283        0.3174         1.934      11
   3  -551.09905    482.755        0.0666        -0.095      14
   4  -551.09851    482.348        0.0386        -0.012      13

VASP's OSZICAR for Tl3GaRh2F10, on the final 4×3×3 k-mesh:
       N       E                     dE             d eps       ncg     rms          rms(c)
DAV:   1    -0.553790081215E+03   -0.55379E+03   -0.10285E+01 11568   0.282E+01    0.179E+01
DAV:   2    -0.562912964246E+03   -0.91229E+01   -0.41741E+01 11664   0.445E+01    0.428E+01
DAV:   3    -0.550438300912E+03    0.12475E+02   -0.90983E+00 12456   0.262E+01    0.694E+00
DAV:   4    -0.551100036675E+03   -0.66174E+00   -0.22078E+00 11888   0.721E+00    0.419E+00
DAV:   5    -0.551109785203E+03   -0.97485E-02   -0.23853E-01 13656   0.262E+00    0.329E+00
DAV:   6    -0.551105770005E+03    0.40152E-02   -0.31979E-02 13304   0.107E+00    0.290E+00
DAV:   7    -0.551102731674E+03    0.30383E-02   -0.10146E-02 13648   0.760E-01    0.230E+00
DAV:   8    -0.551091355832E+03    0.11376E-01   -0.27063E-02 13176   0.147E+00    0.808E-01
DAV:   9    -0.551092254508E+03   -0.89868E-03   -0.14155E-02 13592   0.673E-01    0.713E-01
DAV:  10    -0.551092129243E+03    0.12527E-03   -0.19146E-03 12672   0.257E-01    0.519E-01
DAV:  11    -0.551091644443E+03    0.48480E-03   -0.16563E-03 12648   0.437E-01    0.290E-01
DAV:  12    -0.551091713204E+03   -0.68761E-04   -0.90066E-04 12600   0.195E-01    0.181E-01
DAV:  13    -0.551091696534E+03    0.16670E-04   -0.14793E-04 11568   0.465E-02    0.196E-01
DAV:  14    -0.551091715052E+03   -0.18517E-04   -0.22420E-05  7648   0.282E-02    0.207E-01
DAV:  15    -0.551091535356E+03    0.17970E-03   -0.17806E-05  6704   0.424E-02    0.103E-01
DAV:  16    -0.551091291909E+03    0.24345E-03   -0.45096E-05  7880   0.494E-02    0.847E-02
DAV:  17    -0.551091320812E+03   -0.28903E-04   -0.18013E-05  6496   0.385E-02    0.526E-02
DAV:  18    -0.551091323514E+03   -0.27022E-05   -0.80305E-06  6128   0.222E-02
   1 F= -.55109132E+03 E0= -.55109132E+03  d E =-.791110E-25

Tl4GaRh2F11, as DFT relaxed it:
P1; a 7.137, b 8.811, c 10.401, α 83.1, β 70.5, γ 76.5
Tl 0.752 0.509 0.228
Tl 0.174 0.441 0.806
Tl 0.608 0.811 0.911
Tl 0.445 0.381 0.028
Tl 0.360 0.041 0.690
Tl 0.459 0.972 0.273
Tl 0.252 0.397 0.413
Tl 0.679 0.614 0.572
Ga 0.936 0.136 0.088
Ga 0.045 0.836 0.583
Rh 0.062 0.810 0.980
Rh 0.072 0.772 0.218
Rh 0.811 0.158 0.515
Rh 0.820 0.192 0.745
F 0.773 0.780 0.297
F 0.322 0.662 0.897
F 0.923 0.634 0.993
F 0.806 0.973 0.057
F 0.374 0.757 0.157
F 0.685 0.216 0.211
F 0.114 0.544 0.212
F 0.665 0.408 0.763
F 0.076 0.271 0.650
F 0.178 0.005 0.969
F 0.074 0.285 0.095
F 0.559 0.127 0.848
F 0.099 0.030 0.481
F 0.770 0.934 0.580
F 0.086 0.726 0.428
F 0.526 0.274 0.551
F 0.954 0.670 0.695
F 0.975 0.959 0.744
F 0.014 0.009 0.233
F 0.873 0.245 0.934
F 0.887 0.359 0.437
F 0.312 0.777 0.572
Tl has 5 to 8 F at 2.51–3.10 Å; Ga has 6 F at 1.83–1.98 Å; Rh has 4 or 5 F at 1.96–2.24 Å; Rh–Rh contacts of 2.48 Å.

The relaxation of Tl4GaRh2F11 on the coarser k-mesh, printed by the script:
step   energy/eV  volume/Å³  force/(eV/Å)  pressure/GPa  cycles
   1  -668.92441    614.558        0.3289         0.447      18
   2  -668.95324    602.339        0.3342         0.979      14
   3  -669.01464    596.624        0.1052         0.005      14
   4  -669.01844     600.13        0.0473        -0.103      16
   5  -669.02208    598.868        0.0338        -0.012      13

VASP's OSZICAR for Tl4GaRh2F11, on the final 4×3×3 k-mesh:
       N       E                     dE             d eps       ncg     rms          rms(c)
DAV:   1    -0.669696983845E+03   -0.66970E+03   -0.80805E+00 12116   0.207E+01    0.764E+00
DAV:   2    -0.669347986261E+03    0.34900E+00   -0.38805E+00 12408   0.181E+01    0.615E+00
DAV:   3    -0.669001835245E+03    0.34615E+00   -0.72270E-01 13400   0.774E+00    0.237E+00
DAV:   4    -0.669022432192E+03   -0.20597E-01   -0.23863E-01 15744   0.235E+00    0.171E+00
DAV:   5    -0.669023623796E+03   -0.11916E-02   -0.23528E-02 16168   0.648E-01    0.130E+00
DAV:   6    -0.669023155656E+03    0.46814E-03   -0.11083E-02 15584   0.695E-01    0.378E-01
DAV:   7    -0.669022544487E+03    0.61117E-03   -0.44910E-03 14808   0.544E-01    0.256E-01
DAV:   8    -0.669022396989E+03    0.14750E-03   -0.14502E-03 15664   0.255E-01    0.256E-01
DAV:   9    -0.669022117317E+03    0.27967E-03   -0.57221E-04 13736   0.906E-02    0.116E-01
DAV:  10    -0.669022049115E+03    0.68202E-04   -0.21447E-04 12184   0.768E-02    0.796E-02
DAV:  11    -0.669021899229E+03    0.14989E-03   -0.95671E-05 10000   0.392E-02    0.277E-02
DAV:  12    -0.669021899644E+03   -0.41589E-06   -0.25544E-05  7808   0.317E-02
   1 F= -.66902190E+03 E0= -.66902190E+03  d E =-.730305E-25

Tl3GaRhF7, as DFT relaxed it:
P-1; a 7.641, b 7.690, c 7.818, α 105.7, β 95.3, γ 118.7
Tl 2i 0.666 0.281 0.364
Tl 2i 0.147 0.215 0.205
Tl 2i 0.352 0.245 0.684
Ga 2i 0.103 0.690 0.180
Rh 1h 0.500 0.500 0.500
Rh 1d 0.500 0.000 0.000
F 2i 0.011 0.515 0.317
F 2i 0.635 0.144 0.661
F 2i 0.844 0.511 0.983
F 2i 0.793 0.143 0.973
F 2i 0.999 0.857 0.279
F 2i 0.166 0.893 0.640
F 2i 0.562 0.781 0.035
Tl has 2 to 7 F at 2.25–3.03 Å; Ga has 6 F at 1.85–1.96 Å; Rh has 0 or 4 F at 2.03 Å; Tl–Rh contacts of 2.63 Å.

The relaxation of Tl3GaRhF7 on the coarser k-mesh, printed by the script:
step   energy/eV  volume/Å³  force/(eV/Å)  pressure/GPa  cycles
   1  -472.02724    371.491        0.2933         1.719      24
   2  -472.03324    378.955        0.2942         0.714      16
   3  -472.08124    376.573        0.0366        -0.023      17
   4  -472.16989    376.573         0.104        -0.112      18
   5  -472.16125    369.078        0.1023         0.858      12
   6  -472.18504    374.447        0.0477        -0.055      18
   7  -472.18682    374.416        0.0091         0.014      11

VASP's OSZICAR for Tl3GaRhF7, on the final 4×4×3 k-mesh:
       N       E                     dE             d eps       ncg     rms          rms(c)
DAV:   1    -0.472807800689E+03   -0.47281E+03   -0.68273E+00 11438   0.198E+01    0.730E+00
DAV:   2    -0.474157583822E+03   -0.13498E+01   -0.25347E+01 12568   0.206E+01    0.155E+01
DAV:   3    -0.472129749659E+03    0.20278E+01   -0.17872E+01 12952   0.130E+01    0.308E+00
DAV:   4    -0.472191309826E+03   -0.61560E-01   -0.44273E-01 14840   0.369E+00    0.219E+00
DAV:   5    -0.472191516125E+03   -0.20630E-03   -0.43697E-02 14984   0.122E+00    0.215E+00
DAV:   6    -0.472191994124E+03   -0.47800E-03   -0.45954E-03 15488   0.304E-01    0.227E+00
DAV:   7    -0.472190239055E+03    0.17551E-02   -0.14440E-03 14112   0.210E-01    0.261E+00
DAV:   8    -0.472198178298E+03   -0.79392E-02   -0.45447E-02 13424   0.165E+00    0.831E+00
DAV:   9    -0.472185306372E+03    0.12872E-01   -0.22041E-02 14240   0.114E+00    0.736E+00
DAV:  10    -0.472180480796E+03    0.48256E-02   -0.92567E-03 14224   0.541E-01    0.414E+00
DAV:  11    -0.472180670393E+03   -0.18960E-03   -0.79783E-04 14856   0.167E-01    0.411E+00
DAV:  12    -0.472180876054E+03   -0.20566E-03   -0.25466E-04 13688   0.110E-01    0.357E+00
DAV:  13    -0.472181410057E+03   -0.53400E-03   -0.20224E-04 13120   0.129E-01    0.304E+00
DAV:  14    -0.472185347523E+03   -0.39375E-02   -0.16744E-03 13248   0.474E-01    0.108E+00
DAV:  15    -0.472189396300E+03   -0.40488E-02   -0.52060E-03 14376   0.535E-01    0.147E+00
DAV:  16    -0.472187884433E+03    0.15119E-02   -0.12994E-03 12952   0.415E-01    0.798E-01
DAV:  17    -0.472187930223E+03   -0.45790E-04   -0.43461E-04 14296   0.159E-01    0.784E-01
DAV:  18    -0.472188110646E+03   -0.18042E-03   -0.36116E-05  8944   0.486E-02    0.849E-01
DAV:  19    -0.472188025786E+03    0.84860E-04   -0.49599E-05 10000   0.932E-02    0.779E-01
DAV:  20    -0.472187803384E+03    0.22240E-03   -0.39532E-05  9280   0.642E-02    0.667E-01
DAV:  21    -0.472187830431E+03   -0.27046E-04   -0.16536E-05  6776   0.249E-02    0.677E-01
DAV:  22    -0.472187770825E+03    0.59605E-04   -0.37214E-06  5936   0.248E-02    0.635E-01
DAV:  23    -0.472187712095E+03    0.58731E-04   -0.31982E-05  8254   0.636E-02    0.564E-01
DAV:  24    -0.472187656526E+03    0.55568E-04   -0.20330E-05  7416   0.327E-02    0.526E-01
DAV:  25    -0.472187599597E+03    0.56929E-04   -0.30173E-05  8468   0.578E-02    0.455E-01
DAV:  26    -0.472187384714E+03    0.21488E-03   -0.12476E-04 13360   0.110E-01    0.281E-01
DAV:  27    -0.472187341821E+03    0.42892E-04   -0.17945E-05  7440   0.364E-02    0.242E-01
DAV:  28    -0.472187305864E+03    0.35957E-04   -0.81204E-06  6064   0.324E-02    0.193E-01
DAV:  29    -0.472187212101E+03    0.93763E-04   -0.39445E-05  9392   0.537E-02    0.118E-01
DAV:  30    -0.472187163381E+03    0.48719E-04   -0.18400E-05  7160   0.273E-02    0.790E-02
DAV:  31    -0.472187145444E+03    0.17938E-04   -0.55304E-06  5770   0.147E-02    0.654E-02
DAV:  32    -0.472187139759E+03    0.56847E-05   -0.19413E-06  5488   0.126E-02
   1 F= -.47218714E+03 E0= -.47218706E+03  d E =-.163130E-03

TlRhF4, as DFT relaxed it:
C2/c; a 14.031, b 5.151, c 5.149, α 90.0, β 111.4, γ 90.0
Tl 4e 0.000 0.773 0.250
Rh 4d 0.750 0.250 0.000
F 8f 0.894 0.350 0.182
F 8f 0.708 0.581 0.788
Tl has 6 F at 2.59–2.95 Å; Rh has 6 F at 1.97–1.99 Å.

The relaxation of TlRhF4 on the coarser k-mesh, printed by the script:
step   energy/eV  volume/Å³  force/(eV/Å)  pressure/GPa  cycles
   1  -196.49161    179.347        0.0653        -1.727       8
   2  -196.51916    175.784        0.0626        -0.745      11
   3  -196.52998    173.055        0.0204         0.028      11
   4  -196.53031    173.235        0.0061         0.021      12

VASP's OSZICAR for TlRhF4, on the final 5×5×4 k-mesh:
       N       E                     dE             d eps       ncg     rms          rms(c)
DAV:   1    -0.196579018550E+03   -0.19658E+03   -0.22049E+00 10429   0.155E+01    0.249E+00
DAV:   2    -0.196528031745E+03    0.50987E-01   -0.55711E-01 11876   0.113E+01    0.252E+00
DAV:   3    -0.196528945499E+03   -0.91375E-03   -0.50167E-02 13717   0.260E+00    0.153E+00
DAV:   4    -0.196530386423E+03   -0.14409E-02   -0.11005E-02 13940   0.119E+00    0.424E-01
DAV:   5    -0.196530227412E+03    0.15901E-03   -0.12291E-03 14399   0.437E-01    0.187E-01
DAV:   6    -0.196530170438E+03    0.56974E-04   -0.42556E-04 13236   0.233E-01    0.392E-02
DAV:   7    -0.196530174041E+03   -0.36023E-05   -0.33028E-05 11594   0.706E-02    0.129E-02
DAV:   8    -0.196530175625E+03   -0.15848E-05   -0.31974E-06  5524   0.249E-02
   1 F= -.19653018E+03 E0= -.19653018E+03  d E =-.398918E-38

Tl3GaF6, as DFT relaxed it:
C2/c; a 10.176, b 5.907, c 11.955, α 90.0, β 107.0, γ 90.0
Tl 4e 0.500 0.252 0.750
Tl 8f 0.881 0.242 0.881
Ga 4c 0.750 0.250 0.500
F 8f 0.330 0.470 0.562
F 8f 0.102 0.695 0.565
F 8f 0.851 0.400 0.639
Tl has 6 or 7 F at 2.68–3.07 Å; Ga has 6 F at 1.90–1.91 Å.

The relaxation of Tl3GaF6 on the coarser k-mesh, printed by the script:
step   energy/eV  volume/Å³  force/(eV/Å)  pressure/GPa  cycles
   1  -418.75494    353.871        0.0539        -0.768      23
   2  -418.78292    346.833        0.0597         0.055      11
   3  -418.80781    344.922        0.0286        -0.024      18
   4  -418.82114    342.941        0.0284         0.064      16
   5   -418.8273    342.212        0.0222         0.159      11
   6  -418.83027    343.779         0.021        -0.098      22
   7  -418.83139    343.812        0.0238        -0.125      15
   8  -418.83171    343.166        0.0073         0.151      12
   9  -418.83187    343.643         0.002        -0.069      17

VASP's OSZICAR for Tl3GaF6, on the final 5×5×2 k-mesh:
       N       E                     dE             d eps       ncg     rms          rms(c)
DAV:   1    -0.418827391773E+03   -0.41883E+03   -0.34641E+00  5872   0.171E+01    0.149E+00
DAV:   2    -0.418830416834E+03   -0.30251E-02   -0.45413E-01  7816   0.510E+00    0.184E+00
DAV:   3    -0.418833418051E+03   -0.30012E-02   -0.35672E-02  8280   0.116E+00    0.182E+00
DAV:   4    -0.418833794210E+03   -0.37616E-03   -0.17635E-02  7552   0.112E+00    0.926E-01
DAV:   5    -0.418830001584E+03    0.37926E-02   -0.97248E-03  8456   0.650E-01    0.245E-01
DAV:   6    -0.418830124670E+03   -0.12309E-03   -0.26365E-03  7496   0.548E-01    0.117E-01
DAV:   7    -0.418830039919E+03    0.84751E-04   -0.11098E-03  7992   0.236E-01    0.111E-01
DAV:   8    -0.418829930661E+03    0.10926E-03   -0.40235E-04  7640   0.193E-01    0.497E-02
DAV:   9    -0.418829850875E+03    0.79786E-04   -0.10741E-04  7072   0.690E-02    0.131E-02
DAV:  10    -0.418829843604E+03    0.72706E-05   -0.17551E-05  5280   0.291E-02    0.107E-02
DAV:  11    -0.418829829390E+03    0.14214E-04   -0.44545E-06  4056   0.210E-02    0.226E-03
DAV:  12    -0.418829840696E+03   -0.11306E-04   -0.22769E-06  4000   0.175E-02    0.637E-03
DAV:  13    -0.418829828952E+03    0.11744E-04   -0.15669E-06  3984   0.921E-03    0.178E-03
DAV:  14    -0.418829830506E+03   -0.15535E-05   -0.11132E-06  3928   0.910E-03
   1 F= -.41882983E+03 E0= -.41882983E+03  d E =-.384462E-14

The lowest states of the two searches for Tl3Ga2Rh2F11, in the potential:
group  atoms  Å³/atom  meV/atom
P-1       36    16.28       0.0
P1        18    16.23       0.0
P-1       36    16.25       0.2
P-1       36    16.24       1.0
P1        36    16.28       5.5
P1        18    16.22       5.8
P1        36    16.12      24.5
P1        36    16.39      25.1
Pm        36    15.02      25.3
P1        36    15.16      25.4
P1        36    15.90      25.5
P1        36    16.13      25.6

The lowest of them:
P-1; a 6.566, b 8.535, c 10.776, α 80.9, β 80.2, γ 84.2
Tl 2i 0.148 0.644 0.054
Tl 1d 0.500 0.000 0.000
Tl 2i 0.997 0.693 0.554
Tl 1f 0.500 0.000 0.500
Ga 2i 0.990 0.998 0.246
Ga 2i 0.550 0.493 0.258
Rh 2i 0.514 0.858 0.806
Rh 2i 0.491 0.857 0.309
F 2i 0.514 0.593 0.878
F 2i 0.829 0.835 0.775
F 2i 0.881 0.071 0.902
F 2i 0.499 0.309 0.843
F 2i 0.199 0.858 0.837
F 2i 0.826 0.469 0.243
F 2i 0.452 0.599 0.393
F 2i 0.807 0.833 0.277
F 2i 0.873 0.064 0.400
F 2i 0.468 0.301 0.353
F 2i 0.178 0.857 0.336
Tl has 4 or 6 F at 2.47–3.01 Å; Ga has 5 or 6 F at 1.79–1.91 Å; Rh has 4 F at 2.03–2.33 Å; Tl–Rh contacts of 2.56–2.57 Å; Rh–Rh contacts of 2.54 Å.

The lowest states of the two searches for Tl3GaRhF7, in the potential:
group  atoms  Å³/atom  meV/atom
P-1       24    15.48       0.0
P1        48    15.92       4.7
P1        48    15.91       5.4
P1        48    15.94       5.5
P1        48    16.05       6.1
P1        48    15.92       6.5
P1        48    16.00       7.9
P1        24    16.38      16.5
P-1       24    16.87      17.5
P-1       24    16.97      19.8
Pc        24    16.01      20.8
P1        48    17.10      21.5

The lowest of them:
P-1; a 7.601, b 7.646, c 7.824, α 105.4, β 95.3, γ 118.7
Tl 2i 0.665 0.281 0.363
Tl 2i 0.144 0.215 0.211
Tl 2i 0.359 0.247 0.687
Ga 2i 0.099 0.689 0.179
Rh 1h 0.500 0.500 0.500
Rh 1d 0.500 0.000 0.000
F 2i 0.007 0.512 0.314
F 2i 0.640 0.145 0.663
F 2i 0.845 0.510 0.980
F 2i 0.793 0.141 0.970
F 2i 0.990 0.850 0.274
F 2i 0.173 0.896 0.640
F 2i 0.564 0.782 0.039
Tl has 2 to 7 F at 2.23–3.09 Å; Ga has 6 F at 1.84–1.95 Å; Rh has 0 or 4 F at 2.03–2.04 Å; Tl–Rh contacts of 2.61 Å.

The lowest states of the two searches for Tl3GaRh2F10, in the potential:
group  atoms  Å³/atom  meV/atom
P1        32    15.12       0.0
Cc        64    15.21       3.6
P1        32    15.19       4.0
Pc        64    15.29       4.1
Cm        32    15.29       4.1
Cc        64    15.25       4.3
P1        48    15.68      21.3
P-1       64    15.95      21.7
P1        32    15.87      22.8
P-1       64    15.95      23.3
P-1       64    15.90      23.5
P1        64    15.92      23.9

The lowest of them:
P1; a 7.190, b 7.524, c 9.172, α 90.0, β 77.2, γ 89.9
Tl 0.184 0.361 0.798
Tl 0.502 0.364 0.439
Tl 0.224 0.364 0.181
Tl 0.177 0.860 0.859
Tl 0.476 0.863 0.494
Tl 0.244 0.864 0.198
Ga 0.912 0.112 0.532
Ga 0.913 0.613 0.532
Rh 0.765 0.112 0.120
Rh 0.676 0.115 0.871
Rh 0.765 0.613 0.120
Rh 0.676 0.611 0.870
F 0.029 0.168 0.012
F 0.510 0.055 0.247
F 0.771 0.363 0.857
F 0.856 0.150 0.347
F 0.957 0.363 0.555
F 0.940 0.067 0.735
F 0.411 0.165 0.970
F 0.653 0.141 0.626
F 0.671 0.363 0.154
F 0.168 0.078 0.464
F 0.029 0.556 0.011
F 0.511 0.672 0.247
F 0.582 0.863 0.875
F 0.857 0.576 0.347
F 0.863 0.863 0.513
F 0.940 0.658 0.735
F 0.411 0.561 0.969
F 0.653 0.585 0.626
F 0.861 0.862 0.091
F 0.168 0.647 0.464
Tl has 4 to 8 F at 2.49–3.14 Å; Ga has 6 F at 1.82–1.95 Å; Rh has 5 F at 1.96–2.34 Å; Rh–Rh contacts of 2.51 Å.

The lowest states of the two searches for Tl3Ga2RhF8, in the potential:
group  atoms  Å³/atom  meV/atom
P1        56    15.47       0.0
P1        56    15.47       0.5
P1        56    15.45       0.9
P1        56    15.52       2.5
P1        56    15.61       5.2
P1        56    15.54       6.9
P1        56    16.74       7.9
P1        56    16.36       8.4
P1        56    16.44      10.3
P1        56    16.64      10.7
P1        56    16.72      11.2
P1        56    17.56      12.1

The lowest of them:
P1; a 5.030, b 5.187, c 33.277, α 89.7, β 86.3, γ 89.8
Tl 0.632 0.270 0.258
Tl 0.904 0.216 0.742
Tl 0.285 0.500 0.458
Tl 0.713 0.269 0.059
Tl 0.019 0.251 0.550
Tl 0.873 0.231 0.925
Tl 0.087 0.770 0.258
Tl 0.404 0.747 0.742
Tl 0.785 0.005 0.462
Tl 0.210 0.762 0.070
Tl 0.489 0.736 0.549
Tl 0.489 0.752 0.975
Ga 0.152 0.263 0.162
Ga 0.069 0.245 0.354
Ga 0.351 0.228 0.837
Ga 0.457 0.236 0.645
Ga 0.650 0.763 0.162
Ga 0.568 0.744 0.354
Ga 0.849 0.729 0.838
Ga 0.957 0.735 0.645
Rh 0.991 0.506 0.991
Rh 0.276 0.999 0.484
Rh 0.992 0.997 0.996
Rh 0.494 0.252 0.987
F 0.341 0.953 0.150
F 0.367 0.443 0.369
F 0.156 0.538 0.849
F 0.266 0.922 0.656
F 0.470 0.454 0.149
F 0.257 0.943 0.369
F 0.042 0.040 0.824
F 0.150 0.424 0.632
F 0.085 0.284 0.108
F 0.933 0.282 0.407
F 0.292 0.135 0.890
F 0.501 0.148 0.591
F 0.409 0.319 0.698
F 0.399 0.317 0.784
F 0.192 0.218 0.301
F 0.217 0.240 0.215
F 0.961 0.573 0.173
F 0.766 0.048 0.341
F 0.542 0.917 0.824
F 0.650 0.547 0.633
F 0.832 0.072 0.174
F 0.882 0.547 0.339
F 0.661 0.412 0.850
F 0.767 0.048 0.656
F 0.760 0.792 0.108
F 0.663 0.749 0.406
F 0.799 0.821 0.890
F 0.005 0.827 0.591
F 0.912 0.648 0.698
F 0.893 0.642 0.784
F 0.490 0.723 0.301
F 0.541 0.736 0.215
Tl has 2 to 8 F at 2.39–3.65 Å; Ga has 6 F at 1.82–1.93 Å; Rh–Rh contacts of 2.55–2.64 Å; Tl–Rh contacts of 2.62–2.69 Å.

The lowest states of the two searches for Tl4GaRh2F11, in the potential:
group  atoms  Å³/atom  meV/atom
P1        36    17.07       0.0
P1        36    16.78       3.1
P1        36    17.16       3.3
P1        36    16.79       3.8
Cm        36    17.34       4.7
P1        36    16.48       5.5
Pm        36    16.47      26.4
P1        36    17.16      26.7
Cm        36    16.53      27.1
P1        36    17.51      29.6
P1        18    17.08      31.3
P1        18    16.67      36.2

The lowest of them:
P1; a 7.163, b 8.830, c 10.597, α 83.0, β 70.3, γ 77.2
Tl 0.768 0.498 0.230
Tl 0.153 0.452 0.806
Tl 0.602 0.814 0.917
Tl 0.443 0.373 0.021
Tl 0.361 0.044 0.694
Tl 0.471 0.963 0.285
Tl 0.249 0.404 0.419
Tl 0.667 0.612 0.580
Ga 0.934 0.130 0.084
Ga 0.041 0.844 0.579
Rh 0.061 0.804 0.985
Rh 0.074 0.772 0.220
Rh 0.813 0.163 0.516
Rh 0.825 0.192 0.744
F 0.781 0.767 0.298
F 0.319 0.661 0.903
F 0.919 0.630 0.998
F 0.808 0.963 0.059
F 0.370 0.773 0.158
F 0.684 0.214 0.197
F 0.130 0.544 0.215
F 0.677 0.407 0.763
F 0.082 0.268 0.651
F 0.174 0.999 0.971
F 0.071 0.279 0.090
F 0.564 0.127 0.843
F 0.097 0.036 0.479
F 0.771 0.940 0.576
F 0.086 0.738 0.426
F 0.529 0.272 0.551
F 0.948 0.678 0.688
F 0.973 0.963 0.737
F 0.002 0.007 0.229
F 0.879 0.232 0.930
F 0.890 0.366 0.445
F 0.305 0.786 0.572
Tl has 4 to 7 F at 2.50–3.03 Å; Ga has 6 F at 1.82–1.97 Å; Rh has 4 or 5 F at 1.96–2.21 Å; Rh–Rh contacts of 2.50 Å.

The lowest states of the two searches for Tl2Ga2RhF7, in the potential:
group  atoms  Å³/atom  meV/atom
Pm        48    15.09       0.0
Pm        48    15.11       1.4
Pm        48    15.09       2.0
Pm        48    15.14       4.4
Pm        48    15.15       4.8
Pm        48    15.12       4.8
P1        48    15.16       5.3
P1        48    15.61       5.4
P1        48    15.57       5.4
P1        48    15.28       5.6
P1        48    15.44       7.8
Cm        48    15.26       9.4

The lowest of them:
Pm; a 7.600, b 7.325, c 13.505, α 90.0, β 105.6, γ 90.0
Tl 1a 0.340 0.000 0.024
Tl 1a 0.968 0.000 0.520
Tl 1a 0.575 0.000 0.511
Tl 1a 0.855 0.000 0.047
Tl 1b 0.220 0.500 0.065
Tl 1b 0.045 0.500 0.522
Tl 1b 0.614 0.500 0.595
Tl 1b 0.723 0.500 0.028
Ga 2c 0.111 0.711 0.309
Ga 2c 0.932 0.249 0.797
Ga 2c 0.617 0.750 0.267
Ga 2c 0.426 0.248 0.791
Rh 1a 0.280 0.000 0.329
Rh 2c 0.254 0.812 0.488
Rh 1b 0.344 0.500 0.405
F 2c 0.976 0.291 0.935
F 2c 0.591 0.693 0.395
F 2c 0.880 0.212 0.658
F 2c 0.026 0.691 0.168
F 2c 0.669 0.295 0.775
F 1a 0.895 0.000 0.824
F 2c 0.370 0.186 0.224
F 2c 0.527 0.199 0.926
F 2c 0.865 0.689 0.319
F 2c 0.331 0.300 0.653
F 1a 0.683 0.000 0.311
F 2c 0.189 0.206 0.811
F 1a 0.443 0.000 0.753
F 2c 0.636 0.200 0.137
F 1b 0.964 0.500 0.771
F 1b 0.562 0.500 0.224
F 1b 0.410 0.500 0.824
Tl has 3 to 10 F at 2.63–3.27 Å; Ga has 2 or 6 F at 1.82–1.97 Å; Rh has 1 or 2 F at 2.20–2.38 Å; Ga–Rh contacts of 2.45–2.48 Å; Rh–Rh contacts of 2.60 Å; Tl–Rh contacts of 2.70 Å.
